# Thermoelectric transport: Na8Li7Ga7Cu8Br30, polymorph F1-10

The nominal charges in Na8Li7Ga7Cu8Br30 are Na +1, Li +1, Ga +1, Cu +1 and Br -1.

Seebeck coefficient from the bands alone at 300 K, by net doping, for F1-10 with a gap of 3.48 eV, in μV/K (VASP, r²SCAN without spin–orbit coupling; BoltzTraP2; ± is the largest change with a tenth of the k-points left out)
| State | Carriers | 10¹⁸ per cm³ | 10¹⁹ | 10²⁰ | 10¹⁹, with the rate following the density of states |
| --- | --- | --- | --- | --- | --- |
| F1-10 | holes (too heavy for band transport) | +621 | +422 ± 1 | +218 | +422 |
| F1-10 | electrons (too heavy for band transport) | −569 | −370 ± 2 | −174 | −320 |

No power factor or zT
Neither is given for holes and electrons, since their scattering wasn't calculated.
